# Thermal conductivity of the lattice: GeRh8Au3, polymorph F2

GeRh8Au3 is treated as an alloy, with no charges.

Thermal conductivity of the lattice of polymorph F2, from three-phonon and isotope scattering in the learned potential (phono3py, relaxation times, with the terms between branches)
Polymorph F2's values are those of ordering F2-161 (P1, 48 atoms) alone. It stands for 100% of the weight at 300 K, which is its own and that of any other orderings that weren't calculated and are assigned to it. It is periodic, so disorder among the sites isn't included.
| T (K) | Mean over directions (W/(m K)) | Share from coherence between branches |
| --- | --- | --- |
| 100 | 4.01 | 20% |
| 200 | 2.73 | 34% |
| 300 | 2.15 | 43% |
| 600 | 1.44 | 57% |
| 900 | 1.15 | 64% |

At 300 K, in W/(m K)
| Mean | Error bar | Along a | Along b | Along c | Mean with 30 nm grains |
| --- | --- | --- | --- | --- | --- |
| 2.2 | ±0.5 | 2.84 | 2.87 | 0.739 | 1.97 |

Sources of the error bar of F2, added in quadrature
| Source | Arithmetic | Change (W/(m K)) |
| --- | --- | --- |
| Mesh, carried on to an endless one | (2.151 − 2.044)/(∛(128/72) − 1) | 0.506 |
| Range of the constants | 2.166 − 2.044 | 0.122 |

The conductivity of F2 by mesh, at 300 K in W/(m K)
| Run | Wave vectors | Of those, on the line through Γ along the cell's longest repeat | Along that repeat | Along a | Along b | Along c | Mean | Largest share of the particle part in one mode and its images |
| --- | --- | --- | --- | --- | --- | --- | --- | --- |
| Main | 128 | 2 | 0.735 | 2.84 | 2.87 | 0.739 | 2.15 | 1% |
| Second run | 150 | 6 | 4.74 | 2.13 | 2.12 | 4.74 | 3.00 | 33% |

Diffusivity κ/C and effusivity √(κC) of F2, from the mean conductivity and the harmonic heat capacity
| T (K) | κ (W/(m K)) | C (MJ/(m³ K)) | Diffusivity (mm²/s) | Effusivity (W √s/(m² K)) |
| --- | --- | --- | --- | --- |
| 100 | 4.01 | 1.88 | 2.13 | 2740 |
| 300 | 2.15 | 2.65 | 0.812 | 2390 |
| 600 | 1.44 | 2.75 | 0.523 | 1990 |

The modes of F2 at 300 K, with medians weighted by the heat carried as particles
| Median frequency (THz) | Speed (km/s) | Lifetime (ps) | Mean free path (nm) |
| --- | --- | --- | --- |
| 3.4 | 1.29 | 2.6 | 3.7 |

Anharmonicity of F2
| T (K) | Width ÷ frequency, capped at 100%, mean by heat capacity | Heat capacity in overdamped modes | Anharmonic share of the rms force |
| --- | --- | --- | --- |
| 100 | 1.2% | 0.0% | 14% |
| 300 | 3.4% | 0.0% | 22% |
| 600 | 6.7% | 0.0% | 35% |

Limits and warnings
The bar is the mean's alone, and covers the mesh and the range of the third-order constants, but those constants weren't tested against DFT for F2. It doesn't cover the harmonic supercell's size, four-phonon scattering, the shift of frequencies with temperature or defects, which may matter more.

This is the lattice's part alone. If it is a metal, as in the DFT that relaxed it, the electrons carry heat too and scatter the phonons, and both are left out.
For these phonons DFT's structure of F2 was relaxed afresh in the learned potential, which changed it by −0.2% in volume and up to 0.78 Å in an atom's place. The phonons are those of the result, which can differ from the search's structure too.
With the force constants interpolated between the supercell's own wave vectors, F2 has imaginary modes down to 1.54i THz, which are left out of any sum that meets them. At q = (1/2, 1/2, 0) in the conventional cell's reciprocal axes, interpolation gives 1.54i THz, and a supercell that holds that wave vector gives 1.54i THz. So the structure may distort when cold, and values that hang on the lowest modes are unsure.
For Au in F2 45% of the rms force isn't harmonic at 600 K, so that element's motion is rough from there.
The values are for a perfect crystal, and assume that the phase survives at each temperature.

Wall time and hardware
The test of anharmonicity, the third-order constants and phono3py's three runs, in the learned potential, for F2 (48 atoms in the cell): 3,523 s on one H100 and 20 CPU cores, both shared with up to five other calculations.

